# The study of a defect in HSE06 for F1-1: K2Rb2AgHgAs6S18

Its self-consistent runs, the preliminary ones and those for corrections included. Energies and band edges depend on the program, functional, cutoff and k-points. A gap that is reported also takes in k-points off these meshes. VASP's pressures are less well converged than its energies
| Program | Functional | Cutoff (eV) | Cell | Å³/atom | k-points | Energy (eV) | Band edges on its mesh (eV) | Pressure (GPa) | Largest force (eV/Å) |
| --- | --- | --- | --- | --- | --- | --- | --- | --- | --- |
| Our DFT code | r2scan+rvv10 | 500 | Rb4K4Ag2Hg2As12S36 | 26.704 | 6 | −153101.43424 | 4.6014 6.3983 | −0.008 | 0.0639 |
| Our DFT code | r2scan+rvv10 | 500 | Rb4K4Ag2Hg2As12S36 | 26.702 | 6 | −153101.44653 | 4.6052 6.3643 | −0.000 | 0.0114 |
| Our DFT code | r2scan+rvv10 | 500 | Rb4K4Ag2Hg2As12S36 | 26.702 | 19 | −153101.44686 | 4.6073 6.3643 | −0.001 | 0.0117 |
| Our DFT code | r2scan (the frozen core as stored) | 500 | Rb4K4Ag2Hg2As12S36 | 26.702 | 6 | −153156.19147 | 4.6190 6.3923 | 0.664 | 0.0745 |
| Our DFT code | r2scan (the frozen core as stored) | 500 | Rb4K4Ag2Hg2As12S36 | 26.702 | 19 | −153156.19176 | 4.6206 6.3923 | 0.664 | 0.0743 |
| Our DFT code | r2scan (the frozen core as stored) | 500 | Rb4K4Ag2Hg2As12S36 | 26.702 | 19 | −153156.19176 | 4.6206 6.3923 |  |  |
| Our DFT code | hse06 (the frozen core as stored) | 500 | Rb4K4Ag2Hg2As12S36 | 26.702 | 2 | −152856.80000 | 4.2391 6.6522 |  |  |
| Our DFT code | r2scan (the frozen core as stored) | 500 | Rb4K4Ag2Hg2As12S36 | 26.702 | 10 | −153156.19178 | 4.6118 6.3923 | 0.664 | 0.0743 |
| VASP | r2scan | 330 | Rb4K4Ag2Hg2As12S36 | 26.702 | 10 | −712.19865 |  | 0.613 | 0.1672 |
| VASP | r2scan+rvv10 | 330 | Rb4K4Ag2Hg2As12S36 | 26.702 | 10 | −701.98696 |  | −0.007 | 0.1278 |
| Our DFT code | r2scan | 500 | Rb4K4Ag2Hg2As12S36 | 26.702 | 6 | −153156.23942 | 4.6250 6.3979 | 0.694 | 0.0668 |
| Our DFT code | r2scan | 500 | Rb4K4Ag2Hg2As12S36 | 26.702 | 19 | −153156.23971 | 4.6265 6.3979 | 0.694 | 0.0667 |
| Our DFT code | r2scan | 500 | Rb4K4Ag2Hg2As12S36 | 26.702 | 6 | −153156.23942 | 4.6250 6.3979 |  |  |
| Our DFT code | r2scan | 500 | Rb4K4Ag2Hg2As12S36 | 26.702 | 8 | −153156.23980 | 4.6250 6.3979 |  |  |

Its other runs
| Program | Run | Functional | Cutoff or basis | Atoms | k-mesh | Charge | Energy (eV) | Levels round the gap (eV) |
| --- | --- | --- | --- | --- | --- | --- | --- | --- |
| VASP | supercell | pbesol | 300 eV | 120 | one point |  | −513.57000 | 1.574 1.666 3.147 3.354 |
| VASP | supercell | pbesol | 300 eV | 120 | one point | +1 | −512.71953 | 1.518 1.617 2.973 3.129 |
| VASP | supercell | pbesol | 300 eV | 120 | one point | +1 | −513.18242 | 1.527 1.611 3.168 3.237 |
| VASP | supercell | pbesol | 300 eV | 120 | one point | -1 | −507.82855 | 1.748 1.974 3.078 3.276 |
| VASP | supercell | pbesol | 300 eV | 120 | one point | -1 | −507.83282 | 1.744 1.992 3.076 3.274 |
| VASP | supercell | pbesol | 300 eV | 120 | one point | -1 | −507.83462 | 1.753 1.990 3.081 3.269 |
| VASP | supercell | pbesol | 300 eV | 120 | one point | -1 | −507.83110 | 1.748 1.972 3.081 3.277 |
| VASP | supercell | pbesol | 300 eV | 120 | one point | -1 | −507.83307 | 1.750 1.989 3.074 3.272 |
| VASP | supercell | pbesol | 300 eV | 120 | one point |  | −510.08340 | 1.572 3.040 3.192 3.301; 1.485 1.574 3.112 3.204 |
| VASP | supercell | pbesol | 300 eV | 120 | one point |  | −510.16365 | 1.624 2.729 3.127 3.329; 1.548 1.632 2.894 3.129 |
| VASP | supercell | pbesol | 300 eV | 120 | one point |  | −510.16116 | 1.623 2.729 3.132 3.333; 1.547 1.631 2.896 3.135 |
| VASP | supercell | r2scan+rvv10 | 330 eV | 120 | one point |  | −1404.01835 | 1.358 1.452 3.243 3.425 |
| VASP | supercell | r2scan+rvv10 | 330 eV | 120 | one point | +1 | −1434.23318 | 1.319 1.402 3.243 3.296 |
| VASP | supercell | r2scan+rvv10 | 330 eV | 120 | one point | -1 | −1429.13864 | 1.593 1.839 3.173 3.357 |
| VASP | supercell | r2scan+rvv10 | 330 eV | 120 | one point |  | −1431.28670 | 1.407 2.569 3.227 3.410; 1.324 1.417 2.937 3.230 |
| VASP | supercell | pbesol | 300 eV | 120 | one point |  | −513.56293 | 1.561 1.652 3.153 3.353 |
| VASP | supercell | hse06 | 330 eV | 120 | one point | +1 | −586.12899 | 0.967 1.080 3.549 3.608 |
| VASP | supercell | hse06 | 330 eV | 120 | one point |  | −586.54738 | 1.013 1.126 3.529 3.738 |
| VASP | supercell | hse06 | 330 eV | 120 | one point | -1 | −580.74091 | 1.296 1.577 3.442 3.651 |
